# Searches of neighbouring compositions: MoXeO3

DFT here is VASP in r²SCAN+rVV10. “The potential” is a learned interatomic potential.

Mo5XeO15, as DFT relaxed it:
P1; a 7.790, b 8.351, c 10.244, α 89.4, β 89.9, γ 62.3
Mo 0.526 0.165 0.196
Mo 0.513 0.193 0.561
Mo 0.195 0.691 0.518
Mo 0.080 0.927 0.832
Mo 0.208 0.664 0.154
Mo 0.033 0.152 0.159
Mo 0.007 0.204 0.527
Mo 0.687 0.704 0.557
Mo 0.577 0.932 0.883
Mo 0.714 0.652 0.189
Xe 0.606 0.428 0.861
Xe 0.104 0.429 0.853
O 0.467 0.231 0.361
O 0.481 0.676 0.178
O 0.361 0.430 0.582
O 0.251 0.625 0.354
O 0.359 0.427 0.133
O 0.479 0.678 0.543
O 0.740 0.179 0.543
O 0.355 0.932 0.858
O 0.526 0.106 0.721
O 0.109 0.928 0.500
O 0.197 0.751 0.994
O 0.516 0.110 0.994
O 0.115 0.926 0.216
O 0.740 0.178 0.175
O 0.194 0.748 0.723
O 0.965 0.230 0.358
O 0.979 0.678 0.169
O 0.862 0.432 0.578
O 0.757 0.627 0.358
O 0.858 0.425 0.137
O 0.979 0.680 0.540
O 0.240 0.180 0.540
O 0.857 0.929 0.857
O 0.018 0.106 0.718
O 0.605 0.931 0.499
O 0.691 0.752 0.997
O 0.029 0.106 0.993
O 0.613 0.929 0.215
O 0.241 0.178 0.173
O 0.691 0.751 0.723
Mo has 6 O at 1.73–2.19 Å.

The relaxation of Mo5XeO15 on the coarser k-mesh, printed by the script:
step   energy/eV  volume/Å³  force/(eV/Å)  pressure/GPa  cycles
   1  -569.63848    590.487        0.4365         0.899       9
   2  -569.67125    590.386        0.1909        -0.226      12
   3  -569.66884    589.663        0.2045        -0.477      11
   4  -569.68611    589.813         0.025         0.018      12

VASP's OSZICAR for Mo5XeO15, on the final 4×3×3 k-mesh:
       N       E                     dE             d eps       ncg     rms          rms(c)
DAV:   1    -0.572200980973E+03   -0.57220E+03   -0.12364E+01 12960   0.191E+01    0.103E+01
DAV:   2    -0.570275707653E+03    0.19253E+01   -0.82806E+00 13608   0.218E+01    0.672E+00
DAV:   3    -0.569723785451E+03    0.55192E+00   -0.11172E+00 13040   0.735E+00    0.136E+00
DAV:   4    -0.569731353425E+03   -0.75680E-02   -0.20646E-01 12160   0.178E+00    0.523E-01
DAV:   5    -0.569731644903E+03   -0.29148E-03   -0.93604E-03 12800   0.669E-01    0.275E-01
DAV:   6    -0.569731537955E+03    0.10695E-03   -0.14003E-03 12504   0.240E-01    0.151E-01
DAV:   7    -0.569731372830E+03    0.16513E-03   -0.10561E-03 12464   0.190E-01    0.369E-02
DAV:   8    -0.569731374339E+03   -0.15094E-05   -0.92827E-05 10976   0.753E-02
   1 F= -.56973137E+03 E0= -.56973137E+03  d E =-.463735E-47

The lowest states of the two searches for Mo5XeO15, in the potential:
group  atoms  Å³/atom  meV/atom
P1        42    14.06       0.0
P1        21    14.06       0.9
P1        21    14.06       2.3
C2        42    14.07       2.4
Cm        42    14.04       2.9
P1        21    14.08       2.9
P1        21    14.08       2.9
Cm        42    14.05       4.4
P1        21    14.09       4.8
P1        21    14.12       8.6
P1        42    13.99      22.4
P1        42    14.03      22.7

The lowest of them:
P1; a 7.743, b 8.355, c 10.291, α 89.4, β 89.9, γ 62.5
Mo 0.526 0.164 0.199
Mo 0.511 0.195 0.564
Mo 0.194 0.693 0.516
Mo 0.081 0.927 0.829
Mo 0.209 0.662 0.151
Mo 0.034 0.149 0.158
Mo 0.004 0.208 0.525
Mo 0.686 0.708 0.558
Mo 0.578 0.932 0.886
Mo 0.716 0.649 0.191
Xe 0.607 0.428 0.862
Xe 0.104 0.430 0.853
O 0.468 0.231 0.361
O 0.481 0.676 0.179
O 0.361 0.429 0.582
O 0.250 0.626 0.354
O 0.359 0.428 0.133
O 0.478 0.678 0.543
O 0.740 0.179 0.544
O 0.355 0.932 0.859
O 0.525 0.108 0.722
O 0.109 0.927 0.500
O 0.198 0.750 0.993
O 0.516 0.110 0.994
O 0.116 0.925 0.216
O 0.741 0.178 0.176
O 0.195 0.748 0.722
O 0.965 0.230 0.358
O 0.979 0.678 0.168
O 0.862 0.432 0.578
O 0.758 0.626 0.358
O 0.857 0.425 0.138
O 0.978 0.680 0.540
O 0.240 0.181 0.539
O 0.857 0.929 0.856
O 0.019 0.106 0.717
O 0.604 0.931 0.500
O 0.690 0.752 0.998
O 0.029 0.106 0.992
O 0.613 0.929 0.215
O 0.241 0.178 0.173
O 0.690 0.751 0.723
Mo has 6 O at 1.73–2.18 Å.

The lowest states of the two searches for Mo5Xe2O15, in the potential:
group  atoms  Å³/atom  meV/atom
P1        44    17.13       0.0
P2        44    17.13       0.3
P1        44    17.07       1.7
P1        44    17.10       2.5
P2        44    17.12       3.0
P1        44    17.11       3.9
P1        44    18.00      17.8
P1        44    18.25      18.0
P1        44    18.44      18.3
P1        44    18.33      18.5
P1        44    17.85      19.4
P1        44    18.23      19.5

The lowest of them:
P1; a 3.966, b 11.363, c 16.898, α 81.7, β 89.6, γ 89.6
Mo 0.427 0.964 0.000
Mo 0.596 0.012 0.175
Mo 0.591 0.785 0.351
Mo 0.599 0.975 0.815
Mo 0.431 0.237 0.659
Mo 0.426 0.528 0.518
Mo 0.593 0.516 0.702
Mo 0.590 0.255 0.860
Mo 0.598 0.479 0.342
Mo 0.431 0.709 0.169
Xe 0.040 0.157 0.406
Xe 0.023 0.870 0.580
Xe 0.013 0.622 0.938
Xe 0.038 0.335 0.111
O 0.999 0.966 0.000
O 0.033 0.993 0.171
O 0.034 0.984 0.823
O 0.510 0.396 0.605
O 0.508 0.615 0.600
O 0.510 0.644 0.431
O 0.534 0.897 0.403
O 0.515 0.411 0.448
O 0.996 0.246 0.668
O 0.026 0.770 0.347
O 0.544 0.117 0.234
O 0.511 0.858 0.243
O 0.487 0.149 0.589
O 0.545 0.884 0.747
O 0.521 0.133 0.759
O 0.997 0.525 0.518
O 0.028 0.507 0.695
O 0.033 0.497 0.346
O 0.511 0.851 0.088
O 0.513 0.082 0.069
O 0.513 0.096 0.913
O 0.534 0.344 0.929
O 0.514 0.877 0.918
O 0.996 0.723 0.172
O 0.025 0.246 0.851
O 0.532 0.607 0.770
O 0.507 0.359 0.759
O 0.491 0.597 0.115
O 0.551 0.374 0.283
O 0.516 0.634 0.276
Mo has 4 or 5 O at 1.67–1.98 Å, not counting any longer bonds.

The lowest states of the two searches for Mo7XeO21, in the potential:
group  atoms  Å³/atom  meV/atom
P1        29    15.32       0.0
P1        29    14.78       0.3
P1        29    14.71       2.9
P1        29    15.49       9.5
P1        29    15.68       9.8
P1        29    15.58      10.4
P1        58    15.75      21.9
P1        29    16.35      26.6
P1        58    15.90      26.6
P1        58    15.74      26.8
P1        58    17.21      27.5
P1        58    16.27      27.9

The lowest of them:
P1; a 7.299, b 7.723, c 8.137, α 101.6, β 98.1, γ 91.1
Mo 0.288 0.924 0.476
Mo 0.477 0.520 0.313
Mo 0.811 0.274 0.911
Mo 0.808 0.880 0.529
Mo 0.526 0.601 0.751
Mo 0.312 0.189 0.904
Mo 0.829 0.868 0.092
Xe 0.022 0.391 0.491
O 0.037 0.816 0.501
O 0.388 0.452 0.814
O 0.578 0.168 0.879
O 0.529 0.944 0.482
O 0.751 0.440 0.794
O 0.205 0.023 0.318
O 0.264 0.094 0.666
O 0.422 0.347 0.129
O 0.510 0.447 0.508
O 0.675 0.650 0.316
O 0.849 0.081 0.667
O 0.300 0.671 0.328
O 0.371 0.741 0.671
O 0.824 0.383 0.112
O 0.092 0.287 0.910
O 0.739 0.738 0.656
O 0.997 0.723 0.091
O 0.793 0.966 0.304
O 0.615 0.747 0.964
O 0.895 0.034 0.990
O 0.282 0.005 0.977
Mo has 4 to 6 O at 1.67–2.17 Å, not counting any longer bonds; Xe has 15 O at 3.21–3.79 Å.

The lowest states of the two searches for Mo2XeO7, in the potential:
group  atoms  Å³/atom  meV/atom
P1        60    20.14       0.0
P1        60    20.11       0.0
P1        60    20.13       0.1
P1        60    20.09       0.5
P1        60    19.99       0.5
P1        60    20.12       1.1
P-1       20    20.24      35.3
P-1       20    20.30      35.4
C2/m      20    19.92      36.4
Cm        20    20.59      37.1
P1        20    20.95      37.7
P1        20    20.69      37.7

The lowest of them:
P1; a 7.871, b 11.033, c 14.481, α 74.8, β 84.8, γ 90.0
Mo 0.208 0.540 0.594
Mo 0.709 0.540 0.595
Mo 0.827 0.777 0.392
Mo 0.328 0.777 0.392
Mo 0.208 0.208 0.594
Mo 0.708 0.208 0.595
Mo 0.827 0.444 0.392
Mo 0.327 0.444 0.391
Mo 0.208 0.874 0.595
Mo 0.708 0.874 0.596
Mo 0.827 0.110 0.392
Mo 0.327 0.110 0.391
Xe 0.094 0.020 0.102
Xe 0.603 0.210 0.047
Xe 0.427 0.965 0.878
Xe 0.625 0.711 0.103
Xe 0.083 0.399 0.099
Xe 0.441 0.583 0.882
O 0.716 0.497 0.713
O 0.992 0.546 0.580
O 0.492 0.545 0.582
O 0.326 0.818 0.272
O 0.044 0.773 0.404
O 0.543 0.772 0.407
O 0.946 0.970 0.809
O 0.906 0.974 0.890
O 0.279 0.598 0.429
O 0.778 0.598 0.429
O 0.257 0.720 0.557
O 0.819 0.820 0.273
O 0.757 0.720 0.558
O 0.211 0.497 0.714
O 0.713 0.171 0.714
O 0.991 0.212 0.580
O 0.492 0.212 0.581
O 0.324 0.485 0.271
O 0.044 0.440 0.404
O 0.543 0.439 0.406
O 0.947 0.620 0.827
O 0.939 0.670 0.892
O 0.278 0.264 0.429
O 0.778 0.264 0.429
O 0.257 0.388 0.555
O 0.819 0.484 0.272
O 0.757 0.387 0.556
O 0.212 0.172 0.713
O 0.712 0.832 0.715
O 0.992 0.878 0.582
O 0.492 0.879 0.582
O 0.324 0.151 0.272
O 0.044 0.106 0.405
O 0.543 0.105 0.406
O 0.941 0.295 0.824
O 0.043 0.278 0.883
O 0.278 0.931 0.430
O 0.778 0.931 0.431
O 0.257 0.053 0.558
O 0.821 0.150 0.273
O 0.757 0.053 0.558
O 0.214 0.832 0.715
Mo has 4 O at 1.67–1.94 Å; O–O contacts of 1.21 Å.

The lowest states of the two searches for Mo3XeO10, in the potential:
group  atoms  Å³/atom  meV/atom
P1        28    16.41       0.0
P1        28    16.96       0.6
P1        28    16.95       0.6
P1        28    17.04       1.0
P1        28    17.08       1.9
P1        28    16.41       3.1
P1        56    16.84       3.3
P1        28    17.02       3.3
P1        28    16.99       3.3
P1        28    17.00       3.4
P1        28    17.00       3.4
P1        28    17.93       6.0

The lowest of them:
P1; a 3.955, b 10.920, c 11.066, α 106.0, β 90.1, γ 90.2
Mo 0.508 0.199 0.974
Mo 0.339 0.533 0.039
Mo 0.344 0.910 0.684
Mo 0.345 0.865 0.012
Mo 0.341 0.139 0.229
Mo 0.503 0.942 0.381
Xe 0.896 0.479 0.412
Xe 0.416 0.516 0.730
O 0.429 0.273 0.165
O 0.415 0.990 0.561
O 0.426 0.705 0.029
O 0.424 0.362 0.954
O 0.425 0.150 0.387
O 0.407 0.851 0.852
O 0.954 0.231 0.705
O 0.456 0.783 0.352
O 0.939 0.204 0.983
O 0.908 0.129 0.219
O 0.908 0.926 0.708
O 0.914 0.870 0.023
O 0.437 0.095 0.825
O 0.902 0.226 0.596
O 0.412 0.948 0.206
O 0.423 0.051 0.042
O 0.938 0.961 0.386
O 0.389 0.757 0.601
O 0.374 0.542 0.191
O 0.903 0.535 0.015
Mo has 4 or 5 O at 1.66–2.14 Å, not counting any longer bonds; O–O contacts of 1.21 Å.
